# Searches of neighbouring compositions: ZnSb12O19

DFT here is VASP in r²SCAN+rVV10. “The potential” is a learned interatomic potential.

ZnSb4O7, as DFT relaxed it:
P-1; a 7.019, b 7.146, c 8.621, α 96.9, β 98.0, γ 115.7
Zn 2i 0.989 0.064 0.274
Sb 2i 0.422 0.214 0.575
Sb 2i 0.211 0.436 0.048
Sb 2i 0.950 0.591 0.340
Sb 2i 0.454 0.101 0.182
O 2i 0.906 0.752 0.173
O 2i 0.200 0.193 0.148
O 2i 0.858 0.779 0.492
O 2i 0.298 0.988 0.698
O 2i 0.636 0.395 0.298
O 2i 0.333 0.003 0.371
O 2i 0.939 0.388 0.116
Zn has 4 O at 1.93–2.09 Å; Sb has 3 or 4 O at 1.96–2.26 Å.

The relaxation of ZnSb4O7 on the coarser k-mesh, printed by the script:
step   energy/eV  volume/Å³  force/(eV/Å)  pressure/GPa  cycles
   1  -334.93981    377.021        0.5198         1.953      12
   2  -334.92046    384.592        0.5102         1.201      14
   3  -334.99033     376.49        0.0829         0.125      15
   4  -334.98055    380.181        0.1463        -0.484      14
   5  -334.99545    376.965        0.0493         0.133      13
   6  -334.99595    378.812        0.0504        -0.051      13
   7  -334.99776    377.637        0.0128         0.059      12

VASP's OSZICAR for ZnSb4O7, on the final 4×4×3 k-mesh:
       N       E                     dE             d eps       ncg     rms          rms(c)
DAV:   1    -0.334906932618E+03   -0.33491E+03   -0.60010E+00 14440   0.294E+01    0.213E+00
DAV:   2    -0.334977633467E+03   -0.70701E-01   -0.83230E-01 13872   0.174E+01    0.126E+00
DAV:   3    -0.334999256896E+03   -0.21623E-01   -0.20822E-01 14976   0.448E+00    0.677E-01
DAV:   4    -0.335003985333E+03   -0.47284E-02   -0.38728E-02 14976   0.242E+00    0.290E-01
DAV:   5    -0.335004408861E+03   -0.42353E-03   -0.84220E-03 14832   0.140E+00    0.156E-01
DAV:   6    -0.335004522034E+03   -0.11317E-03   -0.27410E-03 14976   0.613E-01    0.670E-02
DAV:   7    -0.335004654881E+03   -0.13285E-03   -0.66004E-04 14904   0.294E-01    0.397E-02
DAV:   8    -0.335004637064E+03    0.17817E-04   -0.15496E-04  9736   0.151E-01    0.242E-02
DAV:   9    -0.335004664847E+03   -0.27783E-04   -0.46094E-05  7768   0.120E-01    0.149E-02
DAV:  10    -0.335004658694E+03    0.61529E-05   -0.15788E-05  6960   0.922E-02
   1 F= -.33500466E+03 E0= -.33500466E+03  d E =-.283819E-32

ZnSb6O10, as DFT relaxed it:
R-3; a 10.088, b 10.088, c 18.758, α 90.0, β 90.0, γ 120.0
Zn 6c 0.333 0.667 0.910
Sb 18f 0.563 0.529 0.419
Sb 18f 0.569 0.749 0.256
O 18f 0.053 0.623 0.238
O 18f 0.230 0.471 0.850
O 18f 0.188 0.468 0.362
O 6c 0.333 0.667 0.087
Zn has 6 O at 2.05–2.13 Å; Sb has 4 O at 1.99–2.37 Å.

The relaxation of ZnSb6O10 on the coarser k-mesh, printed by the script:
step   energy/eV  volume/Å³  force/(eV/Å)  pressure/GPa  cycles
   1  -484.60696    546.649        0.5095         2.048      17
   2  -484.59057    557.653        0.4945         1.182      15
   3  -484.67778    548.122        0.0282         0.181      16
   4  -484.67299    553.201        0.0693        -0.205      15
   5  -484.68288    551.033        0.0176         0.028      15

VASP's OSZICAR for ZnSb6O10, on the final 3×3×3 k-mesh:
       N       E                     dE             d eps       ncg     rms          rms(c)
DAV:   1    -0.484613503123E+03   -0.48461E+03   -0.83473E+00  4536   0.330E+01    0.277E+00
DAV:   2    -0.484637383270E+03   -0.23880E-01   -0.97858E-01  4368   0.198E+01    0.159E+00
DAV:   3    -0.484678478632E+03   -0.41095E-01   -0.44878E-01  4896   0.447E+00    0.918E-01
DAV:   4    -0.484686063062E+03   -0.75844E-02   -0.52310E-02  4864   0.270E+00    0.477E-01
DAV:   5    -0.484685907684E+03    0.15538E-03   -0.10257E-02  4616   0.176E+00    0.115E-01
DAV:   6    -0.484686110173E+03   -0.20249E-03   -0.31230E-03  4624   0.711E-01    0.567E-02
DAV:   7    -0.484686220193E+03   -0.11002E-03   -0.15096E-03  4568   0.423E-01    0.278E-02
DAV:   8    -0.484686248311E+03   -0.28118E-04   -0.39990E-04  3952   0.275E-01    0.268E-02
DAV:   9    -0.484686295626E+03   -0.47315E-04   -0.16013E-04  2736   0.120E-01    0.237E-02
DAV:  10    -0.484686297059E+03   -0.14328E-05   -0.26888E-05  2112   0.720E-02
   1 F= -.48468630E+03 E0= -.48468630E+03  d E =-.117880E-18

ZnSb10O16, as DFT relaxed it:
P1; a 6.835, b 7.288, c 10.353, α 98.0, β 106.4, γ 90.4
Zn 0.907 0.563 0.652
Sb 0.202 0.244 0.565
Sb 0.778 0.801 0.404
Sb 0.409 0.676 0.617
Sb 0.241 0.407 0.032
Sb 0.784 0.593 0.922
Sb 0.852 0.098 0.734
Sb 0.171 0.817 0.249
Sb 0.926 0.201 0.185
Sb 0.542 0.345 0.347
Sb 0.255 0.867 0.930
O 0.363 0.413 0.463
O 0.646 0.537 0.714
O 0.927 0.932 0.135
O 0.137 0.079 0.846
O 0.460 0.518 0.215
O 0.195 0.227 0.151
O 0.074 0.600 0.105
O 0.416 0.803 0.807
O 0.996 0.708 0.847
O 0.915 0.351 0.908
O 0.031 0.717 0.366
O 0.908 0.869 0.600
O 0.190 0.513 0.639
O 0.926 0.263 0.618
O 0.030 0.157 0.375
O 0.744 0.550 0.455
Zn has 6 O at 2.00–2.37 Å; Sb has 3 or 4 O at 1.92–2.33 Å.

The relaxation of ZnSb10O16 on the coarser k-mesh, printed by the script:
step   energy/eV  volume/Å³  force/(eV/Å)  pressure/GPa  cycles
   1  -391.66465    488.303        0.5532          1.88      13
   2  -391.64856    498.122         0.549         1.501      14
   3  -391.72372    489.467        0.0641         0.007      13
   4  -391.72239    488.821        0.0631        -0.054      13
   5  -391.72746    489.264        0.0191         0.029      12

VASP's OSZICAR for ZnSb10O16, on the final 4×3×3 k-mesh:
       N       E                     dE             d eps       ncg     rms          rms(c)
DAV:   1    -0.392740917381E+03   -0.39274E+03   -0.10591E+01 11664   0.517E+01    0.625E+00
DAV:   2    -0.391699553373E+03    0.10414E+01   -0.29596E+00 11440   0.387E+01    0.172E+00
DAV:   3    -0.391731973844E+03   -0.32420E-01   -0.80237E-01 12312   0.927E+00    0.107E+00
DAV:   4    -0.391730869761E+03    0.11041E-02   -0.98457E-02 12312   0.535E+00    0.514E-01
DAV:   5    -0.391731602430E+03   -0.73267E-03   -0.18150E-02 12304   0.339E+00    0.240E-01
DAV:   6    -0.391731177770E+03    0.42466E-03   -0.72030E-03 12312   0.153E+00    0.113E-01
DAV:   7    -0.391731273676E+03   -0.95906E-04   -0.15056E-03 11688   0.563E-01    0.716E-02
DAV:   8    -0.391731261944E+03    0.11732E-04   -0.33345E-04 11360   0.342E-01    0.269E-02
DAV:   9    -0.391731257612E+03    0.43318E-05   -0.77245E-05  8168   0.162E-01
   1 F= -.39173126E+03 E0= -.39173126E+03  d E =-.474147E-21

ZnSb8O13, as DFT relaxed it:
P21; a 9.439, b 7.750, c 11.569, α 90.0, β 113.7, γ 90.0
Zn 2a 0.191 0.808 0.850
Sb 2a 0.209 0.247 0.787
Sb 2a 0.264 0.821 0.155
Sb 2a 0.823 0.110 0.434
Sb 2a 0.536 0.231 0.525
Sb 2a 0.580 0.455 0.282
Sb 2a 0.842 0.621 0.631
Sb 2a 0.111 0.385 0.100
Sb 2a 0.480 0.571 0.949
O 2a 0.608 0.086 0.416
O 2a 0.604 0.822 0.067
O 2a 0.962 0.797 0.770
O 2a 0.306 0.648 0.986
O 2a 0.157 0.954 0.245
O 2a 0.312 0.178 0.673
O 2a 0.862 0.121 0.838
O 2a 0.808 0.987 0.284
O 2a 0.115 0.922 0.993
O 2a 0.359 0.993 0.883
O 2a 0.376 0.944 0.522
O 2a 0.223 0.819 0.676
O 2a 0.337 0.265 0.383
Zn has 5 O at 1.96–2.23 Å; Sb has 3 or 4 O at 1.93–2.22 Å.

The relaxation of ZnSb8O13 on the coarser k-mesh, printed by the script:
step   energy/eV  volume/Å³  force/(eV/Å)  pressure/GPa  cycles
   1  -633.54521    770.382        0.5457         1.861      11
   2  -633.52749     785.89        0.5246          1.34      14
   3  -633.63541    775.909        0.0709         -0.05      15
   4  -633.63004    772.657         0.144        -0.241      14
   5  -633.64946    774.266        0.0784        -0.002      14
   6   -633.6486    774.873        0.0665        -0.107      13
   7   -633.6547     775.23        0.0584        -0.134      12
   8  -633.65669    773.269        0.0714        -0.069      15
   9  -633.65801    773.633        0.0203         0.028      15
  10  -633.65584    776.731        0.0473        -0.039      13
  11  -633.65783     775.06        0.0126        -0.014      13

VASP's OSZICAR for ZnSb8O13, on the final 3×3×2 k-mesh:
       N       E                     dE             d eps       ncg     rms          rms(c)
DAV:   1    -0.633585222712E+03   -0.63359E+03   -0.90930E+00  7936   0.293E+01    0.310E+00
DAV:   2    -0.633624126744E+03   -0.38904E-01   -0.11985E+00  7912   0.169E+01    0.162E+00
DAV:   3    -0.633649190812E+03   -0.25064E-01   -0.33082E-01  8320   0.495E+00    0.932E-01
DAV:   4    -0.633655702396E+03   -0.65116E-02   -0.59798E-02  8264   0.276E+00    0.728E-01
DAV:   5    -0.633657030470E+03   -0.13281E-02   -0.12525E-02  8192   0.114E+00    0.325E-01
DAV:   6    -0.633656762845E+03    0.26763E-03   -0.46481E-03  8320   0.813E-01    0.857E-02
DAV:   7    -0.633656836232E+03   -0.73387E-04   -0.13251E-03  8288   0.349E-01    0.316E-02
DAV:   8    -0.633656826369E+03    0.98633E-05   -0.28828E-04  6920   0.174E-01    0.206E-02
DAV:   9    -0.633656799893E+03    0.26475E-04   -0.78652E-05  4344   0.103E-01    0.106E-02
DAV:  10    -0.633656799495E+03    0.39820E-06   -0.21346E-05  3624   0.850E-02
   1 F= -.63365680E+03 E0= -.63365680E+03  d E =-.748058E-33

The lowest states of the two searches for ZnSb10O16, in the potential:
group  atoms  Å³/atom  meV/atom
P1        27    18.09       0.0
P1        27    18.38       0.8
P1        54    17.12       3.8
P1        27    17.81       4.0
P1        27    17.81       4.0
P1        54    17.09       5.6
P1        27    17.00       6.7
P1        54    17.54       7.0
P-1       54    15.09       7.2
P-1       54    15.08       7.2
P1        27    16.95       7.3
P1        27    15.08       8.0

The lowest of them:
P1; a 6.831, b 7.284, c 10.338, α 98.0, β 106.3, γ 90.4
Zn 0.906 0.559 0.651
Sb 0.202 0.244 0.565
Sb 0.779 0.800 0.404
Sb 0.410 0.673 0.617
Sb 0.239 0.408 0.034
Sb 0.785 0.593 0.921
Sb 0.853 0.098 0.732
Sb 0.170 0.817 0.249
Sb 0.928 0.201 0.186
Sb 0.542 0.347 0.347
Sb 0.252 0.867 0.928
O 0.367 0.411 0.464
O 0.645 0.536 0.715
O 0.929 0.933 0.137
O 0.135 0.079 0.845
O 0.458 0.519 0.216
O 0.194 0.229 0.151
O 0.074 0.602 0.105
O 0.413 0.799 0.806
O 0.995 0.707 0.846
O 0.916 0.352 0.909
O 0.032 0.720 0.367
O 0.906 0.870 0.599
O 0.189 0.512 0.637
O 0.928 0.262 0.618
O 0.031 0.159 0.376
O 0.744 0.551 0.454
Zn has 6 O at 2.01–2.40 Å; Sb has 3 or 4 O at 1.91–2.32 Å (uncounted ones from 2.36).

The lowest states of the two searches for ZnSb8O13, in the potential:
group  atoms  Å³/atom  meV/atom
P21       44    17.51       0.0
P1        44    16.83       6.5
P1        44    16.35       7.6
P1        22    16.42       8.7
P1        44    17.06       8.8
P1        44    17.39       8.9
P1        44    16.73       9.3
P1        44    17.13      10.3
P1        22    17.21      10.4
P1        44    17.02      12.6
P1        22    17.61      14.0
P1        44    17.24      14.3

The lowest of them:
P21; a 9.392, b 7.774, c 11.518, α 90.0, β 113.6, γ 90.0
Zn 2a 0.191 0.315 0.854
Sb 2a 0.207 0.752 0.782
Sb 2a 0.260 0.323 0.157
Sb 2a 0.829 0.622 0.439
Sb 2a 0.535 0.731 0.523
Sb 2a 0.578 0.958 0.279
Sb 2a 0.843 0.123 0.633
Sb 2a 0.115 0.888 0.100
Sb 2a 0.479 0.075 0.948
O 2a 0.619 0.578 0.427
O 2a 0.604 0.331 0.075
O 2a 0.960 0.296 0.773
O 2a 0.305 0.149 0.987
O 2a 0.150 0.446 0.248
O 2a 0.310 0.675 0.671
O 2a 0.861 0.621 0.836
O 2a 0.828 0.481 0.302
O 2a 0.112 0.422 0.996
O 2a 0.362 0.496 0.885
O 2a 0.374 0.437 0.525
O 2a 0.231 0.315 0.685
O 2a 0.341 0.752 0.375
Zn has 5 O at 1.96–2.21 Å; Sb has 3 or 4 O at 1.92–2.20 Å.

The lowest states of the two searches for ZnSb6O10, in the potential:
group  atoms  Å³/atom  meV/atom
R-3       34    16.08       0.0
P-1       17    16.25       5.1
P-1       17    16.25       5.1
R3c       34    16.54       8.3
P1        17    16.87       9.3
P1        34    16.41      10.1
P1        17    17.10      11.9
P1        17    16.42      14.6
P1        17    15.94      16.8
P1        17    16.59      18.0
P1        17    16.33      18.2
P1        34    16.87      20.0

The lowest of them:
R-3; a 10.075, b 10.075, c 18.655, α 90.0, β 90.0, γ 120.0
Zn 6c 0.333 0.667 0.910
Sb 18f 0.563 0.531 0.419
Sb 18f 0.568 0.749 0.257
O 18f 0.053 0.624 0.237
O 18f 0.229 0.470 0.850
O 18f 0.188 0.467 0.362
O 6c 0.333 0.667 0.087
Zn has 6 O at 2.05–2.13 Å; Sb has 4 O at 1.97–2.35 Å.

The lowest states of the two searches for ZnSb4O7, in the potential:
group  atoms  Å³/atom  meV/atom
P-1       24    15.71       0.0
P-1       24    15.71       0.0
P-1       24    16.16       1.7
P-1       24    16.59      13.6
P-1       24    16.59      13.6
P1        24    16.02      14.6
P-1       24    16.14      17.1
P1        24    16.55      20.0
P1        24    16.73      25.2
P1        24    16.68      26.4
P1        48    15.61      28.5
P1        24    15.76      28.7

The lowest of them:
P-1; a 6.957, b 7.207, c 8.573, α 96.8, β 97.4, γ 115.6
Zn 2i 0.996 0.059 0.280
Sb 2i 0.423 0.211 0.577
Sb 2i 0.209 0.430 0.049
Sb 2i 0.950 0.591 0.339
Sb 2i 0.464 0.110 0.185
O 2i 0.911 0.750 0.172
O 2i 0.203 0.194 0.149
O 2i 0.857 0.780 0.487
O 2i 0.296 0.987 0.698
O 2i 0.638 0.397 0.305
O 2i 0.335 0.008 0.371
O 2i 0.938 0.389 0.119
Zn has 4 O at 1.94–2.10 Å; Sb has 3 or 4 O at 1.95–2.24 Å.

The lowest states of the two searches for Zn2Sb10O17, in the potential:
group  atoms  Å³/atom  meV/atom
P1        58    17.13       0.0
P1        58    16.89       0.5
P1        58    17.03       1.0
P1        58    17.19       1.9
P1        58    16.96       4.9
P1        58    17.18       5.3
P1        58    16.42      16.6
P1        58    16.03      17.1
P1        58    16.22      18.2
P1        58    16.36      18.6
P1        58    15.97      18.7
P1        58    16.77      18.8

The lowest of them:
P1; a 7.185, b 7.260, c 19.624, α 90.3, β 98.9, γ 100.5
Zn 0.394 0.667 0.997
Zn 0.904 0.666 0.001
Zn 0.257 0.062 0.657
Zn 0.427 0.319 0.550
Sb 0.026 0.913 0.511
Sb 0.480 0.819 0.531
Sb 0.716 0.467 0.821
Sb 0.419 0.397 0.161
Sb 0.752 0.186 0.327
Sb 0.264 0.897 0.161
Sb 0.569 0.917 0.810
Sb 0.633 0.645 0.354
Sb 0.405 0.544 0.680
Sb 0.956 0.667 0.670
Sb 0.128 0.752 0.351
Sb 0.137 0.840 0.872
Sb 0.716 0.876 0.111
Sb 0.281 0.262 0.380
Sb 0.811 0.163 0.642
Sb 0.877 0.460 0.150
Sb 0.189 0.358 0.839
Sb 0.749 0.218 0.969
Sb 0.278 0.208 0.005
Sb 0.873 0.394 0.488
O 0.254 0.011 0.341
O 0.647 0.920 0.620
O 0.682 0.626 0.154
O 0.072 0.584 0.828
O 0.418 0.441 0.796
O 0.630 0.269 0.154
O 0.154 0.870 0.712
O 0.021 0.305 0.350
O 0.425 0.841 0.095
O 0.415 0.836 0.882
O 0.871 0.818 0.346
O 0.126 0.478 0.673
O 0.144 0.750 0.966
O 0.677 0.772 0.017
O 0.950 0.694 0.570
O 0.167 0.739 0.451
O 0.858 0.421 0.051
O 0.329 0.412 0.933
O 0.250 0.202 0.473
O 0.015 0.106 0.595
O 0.007 0.172 0.970
O 0.703 0.294 0.558
O 0.343 0.445 0.062
O 0.769 0.464 0.922
O 0.706 0.194 0.422
O 0.288 0.941 0.567
O 0.750 0.749 0.836
O 0.022 0.754 0.114
O 0.405 0.580 0.574
O 0.706 0.569 0.449
O 0.691 0.437 0.304
O 0.434 0.291 0.653
O 0.233 0.143 0.125
O 0.706 0.144 0.861
Zn has 4 or 5 O at 1.88–2.29 Å; Sb has 3 or 4 O at 1.91–2.30 Å (uncounted ones from 2.36).

The lowest states of the two searches for ZnSb2O4, in the potential:
group    atoms  Å³/atom  meV/atom
P42/mbc     28    15.14       0.0
P42/mbc     28    15.14       0.0
P-1         14    15.33      26.2
C2/m        28    15.25      27.5
P-1         28    15.37      30.5
P1          14    15.42      37.8
P1          14    15.84      42.3
Pnma        28    15.18      44.1
P21/c       28    15.37      45.2
P-1         28    15.22      46.8
P1          28    14.99      47.8
C2          28    16.65      51.2

The lowest of them:
P42/mbc; a 8.464, b 8.464, c 5.918, α 90.0, β 90.0, γ 90.0
Zn 4d 0.500 0.000 0.750
Sb 8h 0.836 0.823 0.500
O 8h 0.405 0.857 0.000
O 8g 0.180 0.680 0.250
Zn has 6 O at 2.07–2.15 Å; Sb has 3 O at 1.94–1.99 Å.
